# The linear electro-optic effect: Sn4B6Pb5O18, polymorph F2

The nominal charges in Sn4B6Pb5O18 are Sn +2, B +3, Pb +2 and O -2.

## Ordering F2-6 (P1)

It stands for 44% of the polymorph at 300 K. Its modes are its own, so what follows isn't averaged with other orderings.

The modes are from r²SCAN+rVV10, and the response to a field from r²SCAN, in our DFT code.

A field changes the inverse of ε∞ by r times the field, which is the linear electro-optic effect. In a field too fast for the crystal to change its shape, r has two parts. The electrons' is −4d/n⁴ along a principal axis, from the second-harmonic tensor d that was calculated with the piezoelectricity. In pm/V, with the light's pairs xx, yy, zz, yz, xz and xy as rows and the field along x, y and z as columns, it is:

```
 0.729  -0.153   0.349
 0.148  -0.103  -0.381
-0.008  -0.390  -0.245
-0.027  -0.335  -0.461
 0.357  -0.024  -0.011
-0.193   0.124  -0.023
```

The ions' part comes from modes that both carry a dipole p and have a Raman tensor R. A field E moves the mode by p·E/ω², which changes ε∞ by 4πR/V times that. The dipoles and tensors are those calculated for the infrared and Raman spectra. Each mode gives the following to r₁₃, the largest entry of the whole, and to its own largest entry, in pm/V:

| cm⁻¹ | Symmetry | Size of p (e/√amu) | Size of R (Å²/√amu) | To r₁₃ | Its largest |
| --- | --- | --- | --- | --- | --- |
| 18.0 | A | 0.1714 | 0.267 | 1.4736 | 1.8709 |
| 28.8 | A | 0.1286 | 0.392 | 0.4125 | 0.9882 |
| 35.2 | A | 0.0135 | 0.231 | -0.0230 | 0.0529 |
| 37.2 | A | 0.0418 | 0.105 | 0.0027 | 0.0524 |
| 40.7 | A | 0.0795 | 0.211 | -0.1623 | 0.2123 |
| 44.9 | A | 0.0928 | 0.473 | 0.0065 | 0.3263 |
| 51.6 | A | 0.1076 | 0.520 | 0.1845 | 0.3221 |
| 53.8 | A | 0.0890 | 0.764 | -0.0012 | 0.3388 |
| 55.4 | A | 0.0404 | 0.349 | 0.0151 | 0.0651 |
| 61.6 | A | 0.1076 | 0.939 | 0.2139 | 0.3359 |
| 63.4 | A | 0.0783 | 0.993 | -0.0181 | 0.3958 |
| 64.3 | A | 0.0887 | 0.738 | -0.0255 | 0.2277 |
| 66.3 | A | 0.0671 | 2.097 | 0.3869 | 0.3869 |
| 71.2 | A | 0.0793 | 1.524 | 0.1648 | 0.3461 |
| 73.0 | A | 0.1087 | 0.873 | 0.3096 | 0.3096 |
| 78.5 | A | 0.0758 | 0.573 | 0.0050 | 0.1458 |
| 80.0 | A | 0.0682 | 0.555 | -0.0572 | 0.0781 |
| 82.5 | A | 0.1380 | 0.384 | -0.0937 | 0.1899 |
| 85.7 | A | 0.2083 | 1.226 | 0.3063 | 0.5840 |
| 88.1 | A | 0.2076 | 1.698 | -0.6693 | 0.6693 |
| 90.6 | A | 0.2984 | 0.878 | 0.7400 | 0.7400 |
| 92.5 | A | 0.3249 | 0.921 | 0.0840 | 0.6812 |
| 94.2 | A | 0.2568 | 1.762 | -0.5570 | 0.9843 |
| 98.5 | A | 0.3560 | 0.734 | -0.0356 | 0.5443 |
| 103.4 | A | 0.1320 | 0.559 | 0.0127 | 0.0801 |
| 106.9 | A | 0.2659 | 0.528 | 0.0061 | 0.2172 |
| 110.0 | A | 0.1906 | 0.550 | -0.0430 | 0.0926 |
| 114.2 | A | 0.2426 | 0.552 | 0.0129 | 0.1704 |
| 118.6 | A | 0.2075 | 0.837 | -0.0055 | 0.3097 |
| 125.0 | A | 0.2907 | 0.841 | -0.1279 | 0.3166 |
| 131.2 | A | 0.2152 | 0.949 | 0.0504 | 0.1440 |
| 136.4 | A | 0.0797 | 1.427 | 0.0237 | 0.1085 |
| 138.7 | A | 0.1775 | 1.298 | 0.0621 | 0.2206 |
| 147.3 | A | 0.1132 | 0.578 | -0.0266 | 0.0727 |
| 151.2 | A | 0.1029 | 1.541 | 0.0455 | 0.1031 |
| 155.1 | A | 0.0827 | 0.629 | 0.0422 | 0.0422 |
| 159.0 | A | 0.2008 | 0.716 | 0.0217 | 0.1462 |
| 177.3 | A | 0.0856 | 1.192 | -0.0349 | 0.0512 |
| 182.3 | A | 0.0591 | 0.422 | -0.0079 | 0.0129 |
| 196.1 | A | 0.0469 | 0.555 | 0.0006 | 0.0139 |
| 208.8 | A | 0.1434 | 0.517 | -0.0173 | 0.0238 |
| 211.4 | A | 0.1272 | 0.635 | 0.0099 | 0.0439 |
| 273.9 | A | 0.3646 | 0.853 | -0.0506 | 0.0617 |
| 276.0 | A | 0.6884 | 0.754 | -0.1054 | 0.1057 |
| 279.5 | A | 0.9791 | 0.726 | 0.0043 | 0.1996 |
| 297.6 | A | 0.9828 | 0.396 | 0.0249 | 0.0822 |
| 305.3 | A | 1.0286 | 1.106 | -0.0617 | 0.2440 |
| 312.2 | A | 1.1830 | 0.392 | 0.0498 | 0.1015 |
| 314.1 | A | 0.8065 | 1.755 | 0.0004 | 0.2234 |
| 322.6 | A | 0.9864 | 0.916 | -0.0131 | 0.1947 |
| 331.7 | A | 0.2829 | 1.358 | 0.0494 | 0.0669 |
| 341.5 | A | 0.3541 | 1.693 | -0.0011 | 0.0683 |
| 350.0 | A | 0.3243 | 1.831 | 0.0501 | 0.0600 |
| 354.0 | A | 0.3916 | 1.700 | -0.0177 | 0.1073 |
| 359.5 | A | 0.2316 | 1.885 | -0.0052 | 0.0751 |
| 365.9 | A | 0.2925 | 0.873 | 0.0240 | 0.0240 |
| 368.1 | A | 0.5594 | 1.633 | 0.0033 | 0.1206 |
| 381.5 | A | 0.1181 | 0.950 | 0.0040 | 0.0156 |
| 386.3 | A | 0.0938 | 0.762 | -0.0011 | 0.0102 |
| 416.7 | A | 0.0568 | 5.475 | 0.0180 | 0.0395 |
| 570.9 | A | 0.3066 | 0.984 | 0.0001 | 0.0189 |
| 575.3 | A | 0.2752 | 1.214 | 0.0038 | 0.0177 |
| 580.2 | A | 0.2025 | 1.359 | 0.0092 | 0.0182 |
| 590.4 | A | 0.3710 | 1.239 | 0.0144 | 0.0232 |
| 596.8 | A | 0.2580 | 1.264 | 0.0059 | 0.0151 |
| 607.6 | A | 0.4321 | 1.040 | -0.0019 | 0.0255 |
| 611.1 | A | 0.3340 | 1.774 | -0.0229 | 0.0272 |
| 615.9 | A | 0.1207 | 1.889 | 0.0016 | 0.0102 |
| 618.9 | A | 0.2222 | 1.485 | 0.0076 | 0.0156 |
| 625.9 | A | 0.1950 | 1.950 | 0.0008 | 0.0178 |
| 629.2 | A | 0.2841 | 2.374 | -0.0139 | 0.0257 |
| 636.2 | A | 0.0862 | 1.660 | 0.0014 | 0.0046 |
| 719.3 | A | 0.5613 | 0.340 | 0.0001 | 0.0073 |
| 719.9 | A | 0.5537 | 0.595 | -0.0009 | 0.0138 |
| 723.8 | A | 0.4894 | 0.151 | 0.0000 | 0.0034 |
| 726.6 | A | 0.1212 | 1.496 | 0.0004 | 0.0086 |
| 728.6 | A | 0.1950 | 0.706 | 0.0009 | 0.0047 |
| 735.5 | A | 0.1122 | 3.561 | 0.0001 | 0.0134 |
| 935.5 | A | 0.1083 | 1.059 | 0.0001 | 0.0031 |
| 940.2 | A | 0.1911 | 0.843 | -0.0021 | 0.0027 |
| 953.3 | A | 0.2099 | 0.616 | -0.0004 | 0.0027 |
| 957.2 | A | 0.2429 | 0.608 | -0.0001 | 0.0035 |
| 961.6 | A | 0.1917 | 0.806 | 0.0011 | 0.0023 |
| 964.0 | A | 0.2390 | 0.566 | 0.0000 | 0.0055 |
| 1200.1 | A | 2.7870 | 3.453 | 0.0020 | 0.1591 |
| 1210.7 | A | 2.5491 | 1.119 | 0.0032 | 0.0418 |
| 1213.0 | A | 1.3868 | 7.064 | -0.0018 | 0.1501 |
| 1218.5 | A | 0.4983 | 3.100 | 0.0007 | 0.0171 |
| 1223.9 | A | 0.9746 | 4.789 | 0.0002 | 0.0715 |
| 1233.1 | A | 2.0924 | 6.687 | -0.0341 | 0.2099 |
| 1236.8 | A | 1.0901 | 5.001 | 0.0014 | 0.0782 |
| 1244.0 | A | 0.3752 | 4.574 | 0.0018 | 0.0211 |
| 1257.3 | A | 0.9667 | 2.794 | 0.0002 | 0.0365 |
| 1262.0 | A | 0.4701 | 1.076 | -0.0004 | 0.0041 |
| 1307.0 | A | 0.1110 | 2.953 | 0.0001 | 0.0027 |
| 1309.8 | A | 0.2923 | 1.182 | -0.0002 | 0.0032 |

Together with the electrons' part, the tensor at zero strain is:

```
-0.392  -0.920   2.987
-1.602  -0.865   0.617
-0.740  -2.267   0.224
-0.011  -1.288  -1.881
-0.246  -0.442   0.191
-1.369   0.931   1.657
```

So r₁₃ is 0.349 from the electrons plus 2.638 from the ions, or 2.987 pm/V. The estimate for d gives an error of 0.002, an error of 0.316 Å² in each atom's Raman slopes 0.834, the tests of the frequencies 0.466 and the error of ε∞ 0.012, which is 0.955 in quadrature. A slow field also strains the crystal, which adds a part that isn't included. The light's frequency is taken as zero.

The error bars are numerical, and rounded up. They leave out the functional's own error, which is usually the larger, and all effects of temperature.

## Ordering F2-1 (P1)

It stands for 29% of the polymorph at 300 K. Its modes are its own, so what follows isn't averaged with other orderings.

The modes are from r²SCAN+rVV10, and the response to a field from r²SCAN, in our DFT code.

A field changes the inverse of ε∞ by r times the field, which is the linear electro-optic effect. In a field too fast for the crystal to change its shape, r has two parts. The electrons' is −4d/n⁴ along a principal axis, from the second-harmonic tensor d that was calculated with the piezoelectricity. In pm/V, with the light's pairs xx, yy, zz, yz, xz and xy as rows and the field along x, y and z as columns, it is:

```
-0.572  -0.166   0.693
-0.175   0.127   0.131
 0.025  -0.299   0.609
 0.249   0.101  -0.361
 0.705   0.213   0.030
-0.214  -0.143   0.242
```

The ions' part comes from modes that both carry a dipole p and have a Raman tensor R. A field E moves the mode by p·E/ω², which changes ε∞ by 4πR/V times that. The dipoles and tensors are those calculated for the infrared and Raman spectra. Each mode gives the following to r₁₃, the largest entry of the whole, and to its own largest entry, in pm/V:

| cm⁻¹ | Symmetry | Size of p (e/√amu) | Size of R (Å²/√amu) | To r₁₃ | Its largest |
| --- | --- | --- | --- | --- | --- |
| 31.8 | A | 0.0707 | 0.279 | -0.0306 | 0.3253 |
| 32.5 | A | 0.0290 | 0.300 | -0.0644 | 0.1550 |
| 38.7 | A | 0.0349 | 0.203 | -0.0596 | 0.0765 |
| 39.2 | A | 0.0359 | 0.183 | 0.0464 | 0.0712 |
| 42.5 | A | 0.1301 | 0.627 | 0.1635 | 0.6698 |
| 51.6 | A | 0.0187 | 0.443 | -0.0294 | 0.0451 |
| 53.4 | A | 0.1063 | 0.536 | 0.4071 | 0.4071 |
| 54.1 | A | 0.0949 | 0.908 | 0.3782 | 0.3820 |
| 58.0 | A | 0.1808 | 1.315 | 1.4117 | 1.4117 |
| 61.9 | A | 0.0928 | 1.055 | -0.1331 | 0.3529 |
| 63.1 | A | 0.1035 | 0.690 | 0.1655 | 0.3059 |
| 64.6 | A | 0.0708 | 1.151 | 0.0992 | 0.2829 |
| 66.4 | A | 0.0460 | 1.521 | -0.0117 | 0.2580 |
| 72.6 | A | 0.1898 | 1.207 | -0.0965 | 0.7752 |
| 73.6 | A | 0.0629 | 0.637 | 0.0903 | 0.0926 |
| 76.4 | A | 0.0942 | 0.625 | -0.0558 | 0.1582 |
| 80.9 | A | 0.0949 | 0.591 | -0.0994 | 0.2283 |
| 82.4 | A | 0.2243 | 1.253 | 0.7307 | 0.7307 |
| 84.1 | A | 0.0479 | 0.705 | -0.0956 | 0.0956 |
| 86.9 | A | 0.1555 | 1.331 | -0.2607 | 0.3658 |
| 92.9 | A | 0.2266 | 1.385 | -0.2153 | 0.6915 |
| 94.9 | A | 0.3433 | 1.183 | 0.5412 | 0.9399 |
| 96.1 | A | 0.4130 | 1.182 | -0.5474 | 0.8756 |
| 101.1 | A | 0.3211 | 0.636 | -0.1266 | 0.3923 |
| 105.1 | A | 0.0971 | 0.638 | 0.0678 | 0.1038 |
| 108.6 | A | 0.1442 | 0.633 | 0.0919 | 0.1084 |
| 112.8 | A | 0.3387 | 0.726 | -0.0522 | 0.3765 |
| 113.7 | A | 0.3228 | 0.746 | -0.1613 | 0.3947 |
| 119.0 | A | 0.0616 | 0.322 | 0.0055 | 0.0197 |
| 121.9 | A | 0.2651 | 0.659 | -0.0794 | 0.1618 |
| 134.0 | A | 0.0563 | 1.410 | 0.0054 | 0.0816 |
| 137.2 | A | 0.1628 | 0.735 | -0.0007 | 0.1734 |
| 140.4 | A | 0.1693 | 1.581 | 0.1459 | 0.1893 |
| 144.0 | A | 0.1058 | 1.131 | 0.0878 | 0.0878 |
| 155.1 | A | 0.1703 | 0.514 | -0.0005 | 0.0550 |
| 159.7 | A | 0.0708 | 0.982 | 0.0203 | 0.0697 |
| 163.6 | A | 0.2512 | 0.545 | 0.0312 | 0.1374 |
| 176.6 | A | 0.0377 | 1.077 | -0.0182 | 0.0219 |
| 183.6 | A | 0.0758 | 0.591 | -0.0278 | 0.0278 |
| 197.9 | A | 0.0806 | 0.525 | -0.0235 | 0.0235 |
| 208.7 | A | 0.1353 | 0.483 | -0.0015 | 0.0240 |
| 212.2 | A | 0.1197 | 0.673 | -0.0114 | 0.0464 |
| 266.3 | A | 0.7297 | 0.674 | -0.0323 | 0.1251 |
| 279.9 | A | 0.7578 | 0.711 | -0.1372 | 0.1372 |
| 283.3 | A | 0.8060 | 0.790 | 0.0309 | 0.1482 |
| 295.0 | A | 0.4693 | 0.647 | 0.0184 | 0.0658 |
| 304.0 | A | 1.1299 | 0.701 | 0.0087 | 0.1531 |
| 309.3 | A | 1.1940 | 0.896 | 0.1724 | 0.1724 |
| 314.1 | A | 0.9916 | 0.903 | -0.0005 | 0.1633 |
| 322.2 | A | 0.2976 | 1.685 | 0.0559 | 0.0577 |
| 332.6 | A | 0.9132 | 0.866 | 0.0111 | 0.1780 |
| 338.3 | A | 0.3098 | 1.980 | 0.0003 | 0.0768 |
| 343.5 | A | 0.3293 | 1.089 | 0.0008 | 0.0635 |
| 349.1 | A | 0.0973 | 1.858 | -0.0035 | 0.0244 |
| 355.5 | A | 0.4324 | 2.232 | -0.0143 | 0.1363 |
| 364.3 | A | 0.3637 | 0.972 | 0.0282 | 0.0358 |
| 374.4 | A | 0.5541 | 1.555 | 0.0091 | 0.0950 |
| 391.9 | A | 0.0704 | 1.096 | 0.0005 | 0.0117 |
| 394.8 | A | 0.1374 | 0.770 | 0.0131 | 0.0131 |
| 417.7 | A | 0.1333 | 5.296 | -0.0499 | 0.0840 |
| 566.0 | A | 0.2339 | 1.415 | -0.0052 | 0.0207 |
| 569.6 | A | 0.1065 | 1.234 | -0.0011 | 0.0065 |
| 571.9 | A | 0.3266 | 1.213 | -0.0039 | 0.0179 |
| 591.3 | A | 0.3384 | 1.311 | -0.0088 | 0.0222 |
| 595.2 | A | 0.3638 | 1.401 | -0.0078 | 0.0263 |
| 600.2 | A | 0.2658 | 0.830 | -0.0081 | 0.0095 |
| 613.4 | A | 0.2528 | 2.123 | 0.0052 | 0.0195 |
| 624.7 | A | 0.4932 | 2.242 | -0.0165 | 0.0407 |
| 626.4 | A | 0.2000 | 1.866 | -0.0003 | 0.0147 |
| 628.7 | A | 0.2228 | 1.035 | -0.0011 | 0.0105 |
| 633.4 | A | 0.1126 | 1.699 | 0.0043 | 0.0058 |
| 635.9 | A | 0.1083 | 2.242 | 0.0097 | 0.0101 |
| 719.2 | A | 0.4794 | 0.309 | -0.0002 | 0.0057 |
| 720.4 | A | 0.6696 | 0.350 | -0.0002 | 0.0091 |
| 722.6 | A | 0.4579 | 0.706 | 0.0005 | 0.0121 |
| 726.7 | A | 0.1003 | 1.102 | 0.0035 | 0.0056 |
| 728.7 | A | 0.1468 | 0.675 | 0.0007 | 0.0048 |
| 734.8 | A | 0.1921 | 3.564 | 0.0235 | 0.0235 |
| 935.7 | A | 0.1409 | 1.198 | 0.0003 | 0.0028 |
| 941.7 | A | 0.1963 | 0.652 | -0.0013 | 0.0030 |
| 951.2 | A | 0.2333 | 0.488 | -0.0004 | 0.0023 |
| 952.7 | A | 0.1785 | 0.557 | 0.0003 | 0.0024 |
| 959.3 | A | 0.1997 | 0.701 | 0.0007 | 0.0034 |
| 962.2 | A | 0.2330 | 0.878 | 0.0005 | 0.0055 |
| 1195.4 | A | 2.5650 | 4.455 | -0.0420 | 0.1877 |
| 1199.7 | A | 2.4790 | 4.450 | -0.0004 | 0.1935 |
| 1213.2 | A | 1.0420 | 1.615 | 0.0005 | 0.0251 |
| 1214.1 | A | 0.2666 | 6.014 | -0.0013 | 0.0208 |
| 1224.0 | A | 0.6995 | 4.771 | 0.0018 | 0.0341 |
| 1225.8 | A | 1.5940 | 3.640 | -0.0036 | 0.0769 |
| 1238.9 | A | 2.0549 | 5.907 | -0.0025 | 0.1755 |
| 1255.8 | A | 0.7513 | 3.733 | 0.0007 | 0.0379 |
| 1260.8 | A | 1.0661 | 2.786 | -0.0003 | 0.0405 |
| 1268.8 | A | 0.9461 | 4.861 | 0.0019 | 0.0713 |
| 1304.8 | A | 0.3141 | 2.297 | -0.0024 | 0.0087 |
| 1317.8 | A | 0.4508 | 2.040 | 0.0034 | 0.0121 |

Together with the electrons' part, the tensor at zero strain is:

```
-1.644  -1.940   3.042
-0.464  -0.276   0.327
 0.133  -1.398   1.628
 1.492   0.984  -0.472
 1.443   0.569  -0.623
-0.432  -0.904   0.711
```

So r₁₃ is 0.693 from the electrons plus 2.349 from the ions, or 3.042 pm/V. The estimate for d gives an error of 0.002, an error of 0.126 Å² in each atom's Raman slopes 0.095, the tests of the frequencies 0.005 and the error of ε∞ 0.015, which is 0.096 in quadrature. A slow field also strains the crystal, which adds a part that isn't included. The light's frequency is taken as zero.

The error bars are numerical, and rounded up. They leave out the functional's own error, which is usually the larger, and all effects of temperature.

## Ordering F2-13 (P1)

It stands for 26% of the polymorph at 300 K. Its modes are its own, so what follows isn't averaged with other orderings.

The modes are from r²SCAN+rVV10, and the response to a field from r²SCAN, in our DFT code.

A field changes the inverse of ε∞ by r times the field, which is the linear electro-optic effect. In a field too fast for the crystal to change its shape, r has two parts. The electrons' is −4d/n⁴ along a principal axis, from the second-harmonic tensor d that was calculated with the piezoelectricity. In pm/V, with the light's pairs xx, yy, zz, yz, xz and xy as rows and the field along x, y and z as columns, it is:

```
-0.332   0.081   0.218
-0.181   0.177   0.300
-0.156   0.026   0.775
 0.176   0.251   0.013
 0.219   0.143  -0.152
 0.089  -0.148   0.170
```

The ions' part comes from modes that both carry a dipole p and have a Raman tensor R. A field E moves the mode by p·E/ω², which changes ε∞ by 4πR/V times that. The dipoles and tensors are those calculated for the infrared and Raman spectra. Each mode gives the following to r₁₁, the largest entry of the whole, and to its own largest entry, in pm/V:

| cm⁻¹ | Symmetry | Size of p (e/√amu) | Size of R (Å²/√amu) | To r₁₁ | Its largest |
| --- | --- | --- | --- | --- | --- |
| 14.8 | A | 0.0800 | 0.180 | -0.8877 | 1.2983 |
| 36.2 | A | 0.0552 | 0.215 | 0.0005 | 0.1490 |
| 39.1 | A | 0.0273 | 0.478 | -0.0736 | 0.1201 |
| 45.4 | A | 0.1474 | 0.329 | -0.2103 | 0.4641 |
| 47.6 | A | 0.1333 | 0.417 | -0.0638 | 0.4547 |
| 51.2 | A | 0.1160 | 0.529 | -0.0946 | 0.5758 |
| 53.0 | A | 0.0919 | 0.369 | -0.0733 | 0.2925 |
| 56.3 | A | 0.0902 | 1.120 | -0.5268 | 0.5298 |
| 60.3 | A | 0.0460 | 1.240 | 0.0142 | 0.1998 |
| 62.7 | A | 0.0220 | 0.718 | -0.0002 | 0.0867 |
| 65.4 | A | 0.0924 | 0.472 | 0.0401 | 0.2022 |
| 67.7 | A | 0.0461 | 1.911 | 0.2646 | 0.2646 |
| 69.6 | A | 0.1610 | 0.917 | 0.5788 | 0.5788 |
| 73.8 | A | 0.0423 | 1.073 | -0.0190 | 0.1236 |
| 76.3 | A | 0.1031 | 1.445 | -0.4998 | 0.4998 |
| 77.8 | A | 0.0960 | 1.212 | -0.0956 | 0.3966 |
| 82.6 | A | 0.1070 | 0.810 | 0.0418 | 0.2175 |
| 87.1 | A | 0.1068 | 0.683 | -0.1857 | 0.1857 |
| 88.4 | A | 0.3116 | 1.159 | -0.4074 | 0.8773 |
| 90.7 | A | 0.2463 | 1.130 | 0.3838 | 0.6174 |
| 93.4 | A | 0.1291 | 2.026 | 0.6123 | 0.6123 |
| 95.4 | A | 0.0680 | 1.276 | -0.0201 | 0.2025 |
| 97.6 | A | 0.4631 | 0.494 | -0.0875 | 0.5443 |
| 99.3 | A | 0.1015 | 1.356 | -0.1347 | 0.2734 |
| 103.6 | A | 0.2761 | 0.485 | 0.0014 | 0.3571 |
| 107.7 | A | 0.2707 | 0.292 | 0.0013 | 0.1314 |
| 111.5 | A | 0.4532 | 0.702 | -0.1149 | 0.3828 |
| 114.4 | A | 0.1936 | 1.249 | -0.1627 | 0.3201 |
| 118.8 | A | 0.2252 | 0.429 | -0.0129 | 0.1385 |
| 124.0 | A | 0.0911 | 1.285 | -0.0417 | 0.1758 |
| 133.4 | A | 0.1411 | 1.580 | -0.0659 | 0.1893 |
| 139.5 | A | 0.2247 | 0.709 | -0.0851 | 0.1039 |
| 146.5 | A | 0.1341 | 1.120 | 0.0058 | 0.1064 |
| 148.8 | A | 0.1722 | 1.661 | -0.0004 | 0.2721 |
| 151.5 | A | 0.2354 | 0.675 | -0.0375 | 0.1315 |
| 153.2 | A | 0.0574 | 1.176 | -0.0276 | 0.0491 |
| 160.0 | A | 0.1551 | 0.554 | -0.0018 | 0.0741 |
| 174.7 | A | 0.0303 | 1.477 | -0.0065 | 0.0322 |
| 189.6 | A | 0.0832 | 0.511 | 0.0009 | 0.0214 |
| 193.2 | A | 0.0875 | 0.777 | -0.0184 | 0.0414 |
| 206.3 | A | 0.1120 | 0.691 | -0.0005 | 0.0423 |
| 213.3 | A | 0.1638 | 0.252 | -0.0017 | 0.0124 |
| 258.5 | A | 0.7260 | 0.330 | 0.0085 | 0.0779 |
| 275.3 | A | 0.7631 | 0.937 | -0.0043 | 0.1294 |
| 282.8 | A | 0.6773 | 0.803 | -0.0003 | 0.1534 |
| 284.1 | A | 0.9212 | 0.815 | -0.0554 | 0.1615 |
| 307.3 | A | 0.8824 | 1.090 | -0.0283 | 0.1584 |
| 309.4 | A | 1.4555 | 0.454 | 0.0048 | 0.1107 |
| 314.5 | A | 0.4711 | 1.070 | -0.0252 | 0.0683 |
| 322.3 | A | 0.6654 | 2.027 | 0.0021 | 0.1924 |
| 329.9 | A | 0.2607 | 0.922 | 0.0274 | 0.0360 |
| 337.0 | A | 0.8567 | 1.497 | 0.0181 | 0.1906 |
| 344.9 | A | 0.6255 | 1.264 | -0.0809 | 0.1524 |
| 352.7 | A | 0.1698 | 1.724 | -0.0155 | 0.0319 |
| 361.5 | A | 0.3876 | 0.980 | -0.0253 | 0.0472 |
| 366.0 | A | 0.2594 | 1.492 | 0.0029 | 0.0499 |
| 370.3 | A | 0.1942 | 2.320 | 0.0015 | 0.0526 |
| 375.3 | A | 0.2179 | 1.749 | -0.0095 | 0.0621 |
| 390.1 | A | 0.2953 | 0.677 | -0.0147 | 0.0182 |
| 413.1 | A | 0.1102 | 5.661 | 0.0618 | 0.0962 |
| 567.0 | A | 0.2970 | 1.006 | 0.0007 | 0.0183 |
| 569.7 | A | 0.2718 | 1.170 | 0.0022 | 0.0163 |
| 578.2 | A | 0.2665 | 1.011 | 0.0043 | 0.0123 |
| 581.5 | A | 0.3410 | 1.448 | -0.0081 | 0.0238 |
| 588.2 | A | 0.1889 | 1.585 | 0.0062 | 0.0119 |
| 598.5 | A | 0.3481 | 1.147 | -0.0038 | 0.0158 |
| 612.7 | A | 0.3502 | 1.612 | 0.0046 | 0.0187 |
| 620.5 | A | 0.2530 | 2.571 | 0.0004 | 0.0270 |
| 624.1 | A | 0.1599 | 2.597 | -0.0022 | 0.0186 |
| 624.5 | A | 0.2952 | 1.100 | -0.0123 | 0.0134 |
| 628.0 | A | 0.1756 | 2.034 | 0.0008 | 0.0114 |
| 637.4 | A | 0.1824 | 2.121 | 0.0208 | 0.0208 |
| 720.0 | A | 0.7137 | 0.832 | 0.0000 | 0.0254 |
| 721.2 | A | 0.4608 | 0.501 | 0.0000 | 0.0108 |
| 722.7 | A | 0.4413 | 0.175 | 0.0000 | 0.0026 |
| 726.7 | A | 0.0989 | 1.455 | 0.0004 | 0.0061 |
| 727.4 | A | 0.1689 | 0.596 | -0.0039 | 0.0039 |
| 735.2 | A | 0.1353 | 3.489 | -0.0011 | 0.0180 |
| 933.7 | A | 0.1670 | 1.048 | -0.0001 | 0.0031 |
| 937.4 | A | 0.1587 | 0.780 | -0.0007 | 0.0024 |
| 943.1 | A | 0.2776 | 0.741 | -0.0004 | 0.0047 |
| 945.8 | A | 0.1987 | 0.609 | -0.0005 | 0.0021 |
| 968.7 | A | 0.3263 | 0.221 | 0.0002 | 0.0027 |
| 971.8 | A | 0.1216 | 0.823 | 0.0002 | 0.0031 |
| 1185.1 | A | 1.9817 | 4.065 | -0.0224 | 0.0748 |
| 1203.5 | A | 2.4694 | 5.393 | 0.0216 | 0.1790 |
| 1212.2 | A | 0.7721 | 1.038 | -0.0079 | 0.0094 |
| 1215.7 | A | 1.2825 | 4.992 | -0.0053 | 0.0872 |
| 1218.1 | A | 2.4091 | 4.433 | 0.0067 | 0.1579 |
| 1228.0 | A | 0.6531 | 6.389 | 0.0083 | 0.0491 |
| 1239.9 | A | 1.8770 | 5.516 | -0.0100 | 0.1325 |
| 1251.8 | A | 0.5101 | 0.918 | 0.0033 | 0.0048 |
| 1267.4 | A | 0.2603 | 3.726 | 0.0005 | 0.0097 |
| 1268.9 | A | 1.2766 | 3.505 | 0.0160 | 0.0611 |
| 1300.1 | A | 0.1557 | 2.490 | 0.0003 | 0.0045 |
| 1314.5 | A | 0.4982 | 3.388 | 0.0004 | 0.0228 |

Together with the electrons' part, the tensor at zero strain is:

```
-2.457  -0.317   1.223
-0.511   0.595   0.227
-1.069   0.612   1.368
 1.908   1.154   0.353
 0.469   0.420  -0.683
-0.511  -0.639   0.683
```

So r₁₁ is -0.332 from the electrons plus -2.125 from the ions, or -2.457 pm/V. The estimate for d gives an error of 0.004, an error of 0.187 Å² in each atom's Raman slopes 0.359, the tests of the frequencies 0.254 and the error of ε∞ 0.013, which is 0.440 in quadrature. A slow field also strains the crystal, which adds a part that isn't included. The light's frequency is taken as zero.

The error bars are numerical, and rounded up. They leave out the functional's own error, which is usually the larger, and all effects of temperature.
